# A set of vacancies for F1-1: MgGa2Ge20

Its self-consistent runs, the preliminary ones and those for corrections included. Energies and band edges depend on the cutoff and k-points, and different programs and functionals share no zero. A gap that is reported also takes in k-points off these meshes
| Program | Functional | Cutoff (eV) | Cell | Å³/atom | k-points | Energy (eV) | Band edges on its mesh (eV) | Pressure (GPa) | Largest force (eV/Å) |
| --- | --- | --- | --- | --- | --- | --- | --- | --- | --- |
| Our DFT code | r2scan+rvv10 | 500 | Mg1Ga2Ge20 | 22.527 | 8 | −95538.09784 |  | −1.153 | 0.0804 |
| Our DFT code | r2scan+rvv10 | 500 | Mg1Ga2Ge20 | 22.161 | 14 | −95538.21814 |  | 0.000 | 0.0037 |
| Our DFT code | r2scan+rvv10 | 500 | Mg1Ga2Ge20 | 22.161 | 24 | −95538.23063 |  | 0.015 | 0.0088 |
| Our DFT code | r2scan+rvv10 | 500 | Mg3Ga8Ge80 | 22.404 | 4 | −380226.68698 |  | −0.543 | 0.0054 |
| Our DFT code | r2scan+rvv10 | 500 | Mg1Ga2Ge20 | 22.161 | 44 | −95538.23061 |  | 0.018 | 0.0143 |
| Our DFT code | r2scan+rvv10 | 500 | Mg1Ga2Ge20 | 22.161 | 14 | −95538.21814 |  |  |  |
| Our DFT code | r2scan+rvv10 | 500 | Mg1Ga2Ge20 | 22.161 | 10 | −95538.18306 |  | −0.011 | 0.0147 |
| Our DFT code | r2scan+rvv10 | 500 | Mg3Ga8Ge80 | 22.404 | 14 | −380226.85922 |  | −0.507 | 0.0491 |
| Our DFT code | r2scan+rvv10 | 500 | Mg4Ga8Ge80 | 22.161 | 4 | −382152.73198 | 8.4834 8.5091 | −0.011 | 0.0173 |
| Our DFT code | r2scan+rvv10 | 500 | Mg4Ga7Ge80 | 22.404 | 7 | −378362.74487 |  | −0.645 | 0.0071 |
| Our DFT code | r2scan+rvv10 | 500 | Mg4Ga7Ge80 | 22.404 | 7 | −378362.75611 |  | −0.647 | 0.0054 |
| Our DFT code | r2scan+rvv10 | 500 | Mg4Ga7Ge80 | 22.404 | 4 | −378362.17801 |  | −0.695 | 0.0088 |
| Our DFT code | r2scan+rvv10 | 500 | Mg4Ga7Ge80 | 22.404 | 31 | −378362.96367 |  | −0.619 | 0.0953 |
| Our DFT code | r2scan+rvv10 | 500 | Mg4Ga7Ge80 | 22.404 | 31 | −378362.96218 |  | −0.618 | 0.0845 |
| Our DFT code | r2scan+rvv10 | 500 | Mg4Ga8Ge80 | 22.161 | 7 | −382152.73223 | 8.4835 8.5079 | −0.011 | 0.0045 |
| Our DFT code | r2scan+rvv10 | 500 | Mg4Ga8Ge79 | 22.404 | 4 | −377850.37729 |  | −0.535 | 0.0058 |
| Our DFT code | r2scan+rvv10 | 500 | Mg4Ga8Ge79 | 22.404 | 4 | −377850.38338 |  | −0.535 | 0.0144 |
| Our DFT code | r2scan+rvv10 | 500 | Mg4Ga8Ge79 | 22.404 | 7 | −377850.08391 |  | −0.571 | 0.0087 |
| Our DFT code | r2scan+rvv10 | 500 | Mg4Ga8Ge79 | 22.404 | 14 | −377850.58108 |  | −0.499 | 0.0574 |
| Our DFT code | r2scan+rvv10 | 500 | Mg4Ga8Ge79 | 22.404 | 14 | −377850.58084 |  | −0.498 | 0.0567 |
| Our DFT code | r2scan+rvv10 | 500 | Mg4Ga8Ge80 | 22.161 | 4 | −382152.73235 | 8.4842 8.5078 | −0.011 | 0.0033 |
